# A pull to the peak of the stress for S1: Na3Li3In3Ga3Cu4C4

Its self-consistent runs, the preliminary ones and those for corrections included. Energies and band edges depend on the program, functional, cutoff and k-points
| Program | Functional | Cutoff (eV) | Cell | Å³/atom | k-points | Energy (eV) | Pressure (GPa) | Largest force (eV/Å) |
| --- | --- | --- | --- | --- | --- | --- | --- | --- |
| Our DFT code | r2scan+rvv10 | 500 | Na9Li9Cu12In9Ga9C12 | 16.723 | 22 | −182412.39416 | −0.002 | 0.0065 |
| Our DFT code | r2scan+rvv10 | 500 | Na9Li9Cu12In9Ga9C12 | 16.723 | 58 | −182412.43176 | −0.010 | 0.0298 |
| Our DFT code | r2scan+rvv10 | 500 | Na9Li9Cu12In9Ga9C12 | 16.796 | 42 | −182412.40422 | −0.156 | 0.0018 |
| Our DFT code | r2scan+rvv10 | 500 | Na9Li9Cu12In9Ga9C12 | 16.964 | 42 | −182412.37713 | −0.647 | 0.0014 |
| Our DFT code | r2scan+rvv10 | 500 | Na9Li9Cu12In9Ga9C12 | 16.964 | 42 | −182412.38588 | −0.621 | 0.0014 |
| Our DFT code | r2scan+rvv10 | 500 | Na9Li9Cu12In9Ga9C12 | 16.795 | 42 | −182412.39075 | −0.155 | 0.0022 |
| Our DFT code | r2scan+rvv10 | 500 | Na9Li9Cu12In9Ga9C12 | 16.795 | 42 | −182412.39320 | −0.166 | 0.0010 |
| Our DFT code | r2scan+rvv10 | 500 | Na9Li9Cu12In9Ga9C12 | 16.795 | 42 | −182412.39252 | −0.171 | 0.0013 |
| Our DFT code | r2scan+rvv10 | 500 | Na9Li9Cu12In9Ga9C12 | 16.793 | 42 | −182412.40458 | −0.146 | 0.0005 |
| Our DFT code | r2scan+rvv10 | 500 | Na9Li9Cu12In9Ga9C12 | 16.994 | 42 | −182412.19527 | −0.457 | 0.0011 |
| Our DFT code | r2scan+rvv10 | 500 | Na9Li9Cu12In9Ga9C12 | 16.988 | 42 | −182412.19019 | −0.471 | 0.0008 |
| Our DFT code | r2scan+rvv10 | 500 | Na9Li9Cu12In9Ga9C12 | 17.026 | 42 | −182412.21275 | −0.569 | 0.0007 |
| Our DFT code | r2scan+rvv10 | 500 | Na9Li9Cu12In9Ga9C12 | 17.017 | 42 | −182412.21285 | −0.545 | 0.0014 |
| Our DFT code | r2scan+rvv10 | 500 | Na9Li9Cu12In9Ga9C12 | 17.294 | 42 | −182411.65688 | −0.848 | 0.0016 |
| Our DFT code | r2scan+rvv10 | 500 | Na9Li9Cu12In9Ga9C12 | 17.335 | 42 | −182411.65986 | −0.953 | 0.0008 |
| Our DFT code | r2scan+rvv10 | 500 | Na9Li9Cu12In9Ga9C12 | 17.334 | 42 | −182411.66015 | −0.949 | 0.0014 |
| Our DFT code | r2scan+rvv10 | 500 | Na9Li9Cu12In9Ga9C12 | 17.629 | 42 | −182410.91649 | −0.787 | 0.0024 |
| Our DFT code | r2scan+rvv10 | 500 | Na9Li9Cu12In9Ga9C12 | 17.751 | 42 | −182410.93124 | −0.997 | 0.0012 |
| Our DFT code | r2scan+rvv10 | 500 | Na9Li9Cu12In9Ga9C12 | 17.785 | 42 | −182410.93217 | −1.047 | 0.0006 |
| Our DFT code | r2scan+rvv10 | 500 | Na9Li9Cu12In9Ga9C12 | 18.223 | 42 | −182410.32200 | −0.293 | 0.0035 |
| Our DFT code | r2scan+rvv10 | 500 | Na9Li9Cu12In9Ga9C12 | 18.463 | 42 | −182410.35692 | −0.633 | 0.0056 |
| Our DFT code | r2scan+rvv10 | 500 | Na9Li9Cu12In9Ga9C12 | 18.514 | 42 | −182410.35884 | −0.692 | 0.0074 |
| Our DFT code | r2scan+rvv10 | 500 | Na9Li9Cu12In9Ga9C12 | 18.526 | 42 | −182410.35916 | −0.708 | 0.0064 |
| Our DFT code | r2scan+rvv10 | 500 | Na9Li9Cu12In9Ga9C12 | 17.561 | 42 | −182411.29901 | −1.038 | 0.0004 |
| Our DFT code | r2scan+rvv10 | 500 | Na9Li9Cu12In9Ga9C12 | 17.549 | 42 | −182411.29924 | −1.008 | 0.0007 |
| Our DFT code | r2scan+rvv10 | 500 | Na9Li9Cu12In9Ga9C12 | 18.006 | 42 | −182410.60611 | −0.535 | 0.0043 |
| Our DFT code | r2scan+rvv10 | 500 | Na9Li9Cu12In9Ga9C12 | 18.161 | 42 | −182410.62079 | −0.727 | 0.0044 |
| Our DFT code | r2scan+rvv10 | 500 | Na9Li9Cu12In9Ga9C12 | 18.195 | 42 | −182410.62129 | −0.774 | 0.0055 |
| Our DFT code | r2scan+rvv10 | 500 | Na9Li9Cu12In9Ga9C12 | 17.667 | 42 | −182411.11737 | −1.031 | 0.0081 |
| Our DFT code | r2scan+rvv10 | 500 | Na9Li9Cu12In9Ga9C12 | 17.902 | 42 | −182410.75918 | −0.715 | 0.0068 |
| Our DFT code | r2scan+rvv10 | 500 | Na9Li9Cu12In9Ga9C12 | 17.997 | 42 | −182410.76470 | −0.816 | 0.0102 |
| Our DFT code | r2scan+rvv10 | 500 | Na9Li9Cu12In9Ga9C12 | 18.018 | 42 | −182410.76514 | −0.838 | 0.0042 |
